# Charges and bonding: Rb3Li2Tl2Ag2Sb9O27, polymorph S6

Calculated with VASP (r²SCAN+rVV10, r²SCAN and HSE06).

The nominal charges in Rb3Li2Tl2Ag2Sb9O27 are Rb +1, Li +1, Tl +1, Ag +1, Sb +5 and O -2.

Charges and bonding of Rb3Li2Tl2Ag2Sb9O27 in polymorph S6
Structure: S6 (P1), 45 atoms
Method: Bader basins of the density in r²SCAN with rVV10, by critic2

Bader charges (e) and basin volumes (Å³), as each element's mean (± is the change with lighter settings and to HSE06, and at least 0.01)
Rb: +0.88 ± 0.01, nominal charge +1, volume 26.2, sites from +0.87 to +0.89
Li: +0.88 ± 0.01, nominal charge +1, volume 3.2
Tl: +0.79 ± 0.03, nominal charge +1, volume 28.0
Ag: +0.63 ± 0.02, nominal charge +1, volume 20.5, sites from +0.60 to +0.66
Sb: +3.01 ± 0.01, nominal charge +5, volume 9.3
O: -1.27 ± 0.01, nominal charge -2, volume 14.4, sites from -1.33 to -1.24
Nominal charges are assumed with the formula, for every polymorph alike, and need not be this structure's oxidation states

Hirshfeld charges (e), as each element's mean
Rb +0.31, Li +0.15, Tl +0.37, Ag +0.35, Sb +0.68, O -0.33

Least density on the line between neighbours (e/Å³), as a mean, with their mean distance and the ELF there
Sb–O: 0.81 at 2.00 Å, ELF 0.40
Ag–O: 0.29 at 2.42 Å, ELF 0.09
Tl–O: 0.26 at 2.55 Å, ELF 0.10
Li–O: 0.22 at 1.94 Å, ELF 0.03
Tl–Ag: 0.14 at 3.13 Å, ELF 0.11
Ag–Ag: 0.11 at 3.17 Å, ELF 0.07
Rb–O: 0.09 at 2.97 Å, ELF 0.03
Li–Ag: 0.07 at 2.91 Å, ELF 0.03

Range of the smooth density's electrostatic energy at the nuclei, among each element's sites (eV; not core levels: no exchange, correlation or one-centre terms)
Rb 0.25, Li 0.45, Tl 0.17, Ag 0.33, Sb 0.19, O 0.74

Wall time and hardware
Rough PBE steps, only to start the orbitals (for the charges), in VASP at 600 eV, 45 atoms of S6 (P1), 8 k-points, 240 bands: 550 s on 16 CPU cores (AMD EPYC)
r²SCAN+rVV10, self-consistent (for the charges), in VASP at 600 eV, 45 atoms of S6 (P1), 8 k-points, 240 bands: 1210 s on 16 CPU cores (AMD EPYC)
r²SCAN+rVV10, ELF of converged orbitals (for the charges), in VASP at 600 eV, 45 atoms of S6 (P1), 8 k-points, 240 bands: 16 s on 16 CPU cores (AMD EPYC)
Rough PBE steps, only to start the orbitals (for the charges' error bars), in VASP at 500 eV, 45 atoms of S6 (P1), 8 k-points, 240 bands: 303 s on 16 CPU cores (AMD EPYC)
r²SCAN, self-consistent (for the charges' error bars), in VASP at 500 eV, 45 atoms of S6 (P1), 8 k-points, 240 bands: 265 s on 16 CPU cores (AMD EPYC)
HSE06, self-consistent from converged r²SCAN orbitals (for the charges' error bars), in VASP at 500 eV, 45 atoms of S6 (P1), 8 k-points, 216 bands: 7308 s on 16 CPU cores (AMD EPYC)
Bader basins in critic2, 45 atoms of S6 (P1), grid 144×160×160: 14.6 s with 16 CPU threads (AMD EPYC)
Hirshfeld charges in critic2, 45 atoms of S6 (P1), grid 144×160×160: 40.3 s with 16 CPU threads (AMD EPYC)
